# A search for the first decomposition for S1: NaCr3Cl8O

Its self-consistent runs, the preliminary ones and those for corrections included. Energies and band edges depend on the cutoff and k-points, and different programs and functionals share no zero
| Program | Functional | Cutoff (eV) | Cell | Å³/atom | k-points | Energy (eV) | Pressure (GPa) | Largest force (eV/Å) |
| --- | --- | --- | --- | --- | --- | --- | --- | --- |
| VASP | r2scan+rvv10 (spin) | 500 | Cr2Cl6 | 23.656 | 5 | −79.96390 |  | 0.0427 |
| VASP | r2scan+rvv10 (spin) | 600 | Cr2Cl6 | 22.090 | 5 | −80.05517 | 0.006 | 0.0027 |
| VASP | r2scan+rvv10 | 500 | Cr2Cl6 | 22.090 | 5 | −74.74173 |  | 0.5082 |
| VASP | r2scan+rvv10 (spin) | 500 | Cr2Cl6 | 22.090 | 5 | −80.00688 |  | 0.0051 |
| VASP | r2scan+rvv10 (spin) | 500 | Cr2Cl6 | 22.090 | 5 | −79.98528 |  | 0.0213 |
| VASP | r2scan+rvv10 (spin) | 500 | Cr4Cl12 | 22.090 | 4 | −160.01402 |  | 0.0095 |
| VASP | r2scan+rvv10 (spin) | 500 | Cr2Cl6 | 22.090 | 8 | −80.00794 |  | 0.0037 |
| VASP | r2scan+rvv10 (spin) | 500 | Cr4Cl12 | 22.090 | 4 | −159.97103 |  | 0.0204 |
| VASP | r2scan+rvv10 (spin) | 600 | Cr2Cl6 | 22.090 | 23 | −80.05476 | 0.098 | 0.0023 |
| VASP | r2scan+rvv10 (spin) | 500 | Na1Cl1 | 21.943 | 10 | −13.30872 |  | 0.0000 |
| VASP | r2scan+rvv10 | 600 | Na1Cl1 | 21.407 | 8 | −13.31157 | 0.001 | 0.0000 |
| VASP | r2scan+rvv10 | 600 | Na1Cl1 | 21.407 | 22 | −13.31332 | 0.087 | 0.0000 |
| VASP | r2scan+rvv10 (spin) | 500 | Cr4O6 | 9.773 | 13 | −125.14555 |  | 0.0436 |
| VASP | r2scan+rvv10 (spin) | 600 | Cr4O6 | 9.686 | 10 | −125.20748 | 0.102 | 0.0005 |
| VASP | r2scan+rvv10 | 500 | Cr4O6 | 9.686 | 13 | −117.00098 |  | 1.2994 |
| VASP | r2scan+rvv10 (spin) | 500 | Cr4O6 | 9.686 | 13 | −125.14691 |  | 0.0029 |
| VASP | r2scan+rvv10 (spin) | 500 | Cr4O6 | 9.686 | 13 | −125.13954 |  | 0.4577 |
| VASP | r2scan+rvv10 (spin) | 500 | Cr4O6 | 9.686 | 13 | −125.25606 |  | 0.2017 |
| VASP | r2scan+rvv10 (spin) | 500 | Cr4O6 | 9.686 | 13 | −125.39213 |  | 0.3998 |
| VASP | r2scan+rvv10 (spin) | 500 | Cr8O12 | 9.686 | 16 | −250.62409 |  | 0.5019 |
| VASP | r2scan+rvv10 (spin) | 600 | Cr4O6 | 9.569 | 10 | −125.51719 | 0.011 | 0.0075 |
| VASP | r2scan+rvv10 (spin) | 600 | Cr8O12 | 9.587 | 8 | −250.88161 | 0.012 | 0.0080 |
| VASP | r2scan+rvv10 (spin) | 500 | Cr2Cl4 | 23.985 | 14 | −64.42566 |  | 0.0244 |
| VASP | r2scan+rvv10 (spin) | 600 | Cr2Cl4 | 22.356 | 10 | −64.52036 | −0.052 | 0.0100 |
| VASP | r2scan+rvv10 (spin) | 600 | Cr2Cl4 | 22.311 | 16 | −64.51986 | 0.019 | 0.0035 |
| VASP | r2scan+rvv10 (spin) | 600 | Cr2Cl4 | 22.311 | 48 | −64.52007 | 0.162 | 0.0031 |
| VASP | r2scan+rvv10 (spin) | 500 | Cr2Cl4 | 22.311 | 18 | −64.46216 |  | 0.0766 |
| VASP | r2scan+rvv10 (spin) | 500 | Cr2Cl4 | 22.311 | 18 | −64.47872 |  | 0.0016 |
| VASP | r2scan+rvv10 (spin) | 500 | Cr4Cl8 | 22.311 | 16 | −128.99126 |  | 0.0086 |
| VASP | r2scan+rvv10 (spin) | 500 | Cr2Cl4 | 22.311 | 22 | −64.47817 |  | 0.0015 |
| VASP | r2scan+rvv10 (spin) | 500 | Cr4Cl8 | 22.311 | 16 | −128.93987 |  | 0.1030 |
| VASP | r2scan+rvv10 (spin) | 500 | Cr2Cl4 | 22.311 | 23 | −64.47872 |  | 0.0015 |
| VASP | r2scan+rvv10 (spin) | 500 | Cr4Cl8 | 22.311 | 12 | −128.99310 |  | 0.0313 |
| VASP | r2scan+rvv10 (spin) | 500 | Cr2Cl4 | 22.311 | 20 | −64.47819 |  | 0.0014 |
| VASP | r2scan+rvv10 (spin) | 500 | Cr4Cl8 | 22.311 | 12 | −128.99681 |  | 0.0713 |
| VASP | r2scan+rvv10 (spin) | 600 | Cr4Cl8 | 22.123 | 7 | −129.08954 | 0.023 | 0.0050 |
| VASP | r2scan+rvv10 (spin) | 500 | Cr2Cl4 | 25.431 | 14 | −64.37278 |  | 0.0490 |
| VASP | r2scan+rvv10 (spin) | 600 | Cr2Cl4 | 22.707 | 9 | −64.48609 | −0.010 | 0.0060 |
| VASP | r2scan+rvv10 (spin) | 600 | Cr2Cl4 | 22.719 | 9 | −64.48592 | −0.025 | 0.0023 |
| VASP | r2scan+rvv10 (spin) | 500 | Cr2Cl4 | 22.719 | 12 | −64.44427 |  | 0.0051 |
| VASP | r2scan+rvv10 (spin) | 500 | Cr2Cl4 | 22.719 | 12 | −64.44674 |  | 0.0048 |
| VASP | r2scan+rvv10 (spin) | 500 | Cr4Cl8 | 22.719 | 14 | −128.98932 |  | 0.0242 |
| VASP | r2scan+rvv10 (spin) | 500 | Cr2Cl4 | 22.719 | 17 | −64.44713 |  | 0.0050 |
| VASP | r2scan+rvv10 (spin) | 500 | Cr4Cl8 | 22.719 | 9 | −128.95698 |  | 0.0239 |
| VASP | r2scan+rvv10 (spin) | 500 | Cr2Cl4 | 22.719 | 14 | −64.44697 |  | 0.0048 |
| VASP | r2scan+rvv10 (spin) | 500 | Cr4Cl8 | 22.719 | 9 | −128.95660 |  | 0.0257 |
| VASP | r2scan+rvv10 (spin) | 600 | Cr4Cl8 | 22.390 | 7 | −129.08542 | −0.006 | 0.0079 |
| VASP | r2scan+rvv10 (spin) | 500 | Cr2Cl4 | 25.431 | 32 | −64.37286 |  | 0.0492 |
| VASP | r2scan+rvv10 (spin) | 500 | Cr2Cl4 | 25.431 | 32 | −64.37236 |  | 0.0483 |
| VASP | r2scan+rvv10 (spin) | 500 | Cr4Cl8 | 25.431 | 28 | −128.81845 |  | 0.0690 |
| VASP | r2scan+rvv10 (spin) | 500 | Cr2Cl4 | 25.431 | 34 | −64.37281 |  | 0.0491 |
| VASP | r2scan+rvv10 (spin) | 500 | Na1Cr2Cl6 | 23.131 | 7 | −85.25808 |  | 0.0445 |
| VASP | r2scan+rvv10 (spin) | 600 | Na1Cr2Cl6 | 22.091 | 13 | −85.33769 | 0.003 | 0.0097 |
| VASP | r2scan+rvv10 (spin) | 500 | Na1Cr2Cl6 | 22.091 | 16 | −85.23362 |  | 0.0637 |
| VASP | r2scan+rvv10 (spin) | 500 | Na1Cr2Cl6 | 22.091 | 16 | −85.29410 |  | 0.0079 |
| VASP | r2scan+rvv10 (spin) | 500 | Na2Cr4Cl12 | 22.091 | 9 | −170.48238 |  | 0.0399 |
| VASP | r2scan+rvv10 (spin) | 500 | Na1Cr2Cl6 | 22.091 | 18 | −85.29211 |  | 0.0098 |
| VASP | r2scan+rvv10 (spin) | 500 | Na2Cr4Cl12 | 22.091 | 22 | −170.61436 |  | 0.3440 |
| VASP | r2scan+rvv10 (spin) | 500 | Na1Cr2Cl6 | 22.087 | 24 | −85.34248 |  | 0.2464 |
| VASP | r2scan+rvv10 (spin) | 500 | Na1Cr2Cl6 | 22.091 | 13 | −85.29199 |  | 0.0107 |
| VASP | r2scan+rvv10 (spin) | 500 | Na1Cr2Cl6 | 22.087 | 24 | −85.33937 |  | 0.2720 |
| VASP | r2scan+rvv10 (spin) | 500 | Na1Cr2Cl6 | 22.087 | 24 | −85.28922 |  | 0.2731 |
| VASP | r2scan+rvv10 (spin) | 500 | Na1Cr2Cl6 | 22.087 | 24 | −85.29800 |  | 0.3172 |
| VASP | r2scan+rvv10 (spin) | 600 | Na2Cr4Cl12 | 22.240 | 11 | −170.85132 | −0.024 | 0.0198 |
| VASP | r2scan+rvv10 (spin) | 600 | Na2Cr4Cl12 | 22.240 | 42 | −170.86008 | 0.095 | 0.0121 |
| VASP | r2scan+rvv10 (spin) | 500 | Cr2Cl6 | 23.791 | 10 | −79.95654 |  | 0.0726 |
| VASP | r2scan+rvv10 (spin) | 600 | Cr2Cl6 | 22.180 | 10 | −80.05294 | 0.008 | 0.0050 |
| VASP | r2scan+rvv10 | 500 | Cr2Cl6 | 22.180 | 10 | −74.76013 |  | 0.4716 |
| VASP | r2scan+rvv10 (spin) | 500 | Cr2Cl6 | 22.180 | 10 | −80.00566 |  | 0.0052 |
| VASP | r2scan+rvv10 (spin) | 500 | Cr2Cl6 | 22.180 | 10 | −79.98527 |  | 0.0255 |
| VASP | r2scan+rvv10 (spin) | 500 | Cr4Cl12 | 22.180 | 6 | −159.99714 |  | 0.0337 |
| VASP | r2scan+rvv10 (spin) | 500 | Cr2Cl6 | 22.180 | 11 | −80.00527 |  | 0.0060 |
| VASP | r2scan+rvv10 (spin) | 500 | Cr4Cl12 | 22.180 | 6 | −159.97905 |  | 0.0305 |
| VASP | r2scan+rvv10 (spin) | 500 | Cr4Cl12 | 22.180 | 6 | −160.00964 |  | 0.0102 |
| VASP | r2scan+rvv10 (spin) | 600 | Cr2Cl6 | 22.180 | 39 | −80.05272 | 0.092 | 0.0057 |
| VASP | r2scan+rvv10 (spin) | 500 | Cr1Cl2 | 26.506 | 21 | −32.16141 |  | 0.0517 |
| VASP | r2scan+rvv10 (spin) | 600 | Cr1Cl2 | 22.780 | 18 | −32.24113 | −0.042 | 0.0071 |
| VASP | r2scan+rvv10 (spin) | 600 | Cr1Cl2 | 22.698 | 20 | −32.24251 | 0.006 | 0.0006 |
| VASP | r2scan+rvv10 (spin) | 500 | Cr2Cl4 | 22.698 | 26 | −64.49396 |  | 0.0209 |
| VASP | r2scan+rvv10 (spin) | 500 | Cr1Cl2 | 22.698 | 31 | −32.22289 |  | 0.0033 |
| VASP | r2scan+rvv10 (spin) | 500 | Cr1Cl2 | 22.698 | 21 | −32.22302 |  | 0.0033 |
| VASP | r2scan+rvv10 (spin) | 500 | Cr2Cl4 | 22.698 | 13 | −64.47832 |  | 0.0252 |
| VASP | r2scan+rvv10 (spin) | 500 | Cr1Cl2 | 22.698 | 25 | −32.22276 |  | 0.0035 |
| VASP | r2scan+rvv10 (spin) | 500 | Cr2Cl4 | 22.698 | 18 | −64.49359 |  | 0.0204 |
| VASP | r2scan+rvv10 (spin) | 500 | Cr2Cl4 | 22.698 | 13 | −64.47887 |  | 0.0214 |
| VASP | r2scan+rvv10 (spin) | 600 | Cr2Cl4 | 22.454 | 13 | −64.54009 | −0.015 | 0.0062 |
| VASP | r2scan+rvv10 (spin) | 500 | Cr1Cl2 | 26.506 | 57 | −32.16130 |  | 0.0517 |
| VASP | r2scan+rvv10 (spin) | 500 | Cr2Cl4 | 26.506 | 33 | −64.34250 |  | 0.0384 |
| VASP | r2scan+rvv10 (spin) | 500 | Na6Cr1Cl8 | 22.709 | 3 | −111.76241 |  | 0.0486 |
| VASP | r2scan+rvv10 (spin) | 600 | Na6Cr1Cl8 | 22.297 | 4 | −111.81539 | −0.017 | 0.0111 |
| VASP | r2scan+rvv10 (spin) | 500 | Na12Cr2Cl16 | 22.297 | 10 | −223.72338 |  | 0.4855 |
| VASP | r2scan+rvv10 (spin) | 500 | Na6Cr1Cl8 | 22.297 | 8 | −111.78397 |  | 0.0091 |
| VASP | r2scan+rvv10 (spin) | 500 | Na6Cr1Cl8 | 22.293 | 6 | −111.89023 |  | 0.4014 |
| VASP | r2scan+rvv10 (spin) | 500 | Na6Cr1Cl8 | 22.297 | 4 | −111.78540 |  | 0.0114 |
| VASP | r2scan+rvv10 (spin) | 500 | Na6Cr1Cl8 | 22.293 | 6 | −111.90841 |  | 0.3702 |
| VASP | r2scan+rvv10 (spin) | 500 | Na6Cr1Cl8 | 22.293 | 6 | −111.77700 |  | 0.0330 |
| VASP | r2scan+rvv10 (spin) | 500 | Na6Cr1Cl8 | 22.293 | 6 | −111.77630 |  | 0.0320 |
| VASP | r2scan+rvv10 (spin) | 600 | Na12Cr2Cl16 | 22.400 | 4 | −223.99385 | −0.059 | 0.0330 |
